# A pull to the peak of the stress for S3: TlPd2Cl5

Its self-consistent runs, the preliminary ones and those for corrections included. Energies and band edges depend on the cutoff and k-points, and different programs and functionals share no zero. A gap that is reported also takes in k-points off these meshes
| Program | Functional | Cutoff (eV) | Cell | Å³/atom | k-points | Energy (eV) | Band edges on its mesh (eV) | Pressure (GPa) | Largest force (eV/Å) |
| --- | --- | --- | --- | --- | --- | --- | --- | --- | --- |
| Our DFT code | r2scan+rvv10 | 500 | Tl2Pd4Cl10 | 23.782 | 18 | −61688.45722 | 5.4642 6.5903 | 0.000 | 0.0004 |
| Our DFT code | r2scan+rvv10 | 500 | Tl2Pd4Cl10 | 23.782 | 61 | −61688.45729 | 5.4513 6.5390 | 0.000 | 0.0005 |
| Our DFT code | r2scan+rvv10 | 500 | Tl2Pd4Cl10 | 23.885 | 26 | −61688.45458 | 5.3997 6.4934 | −0.062 | 0.0008 |
| Our DFT code | r2scan+rvv10 | 500 | Tl2Pd4Cl10 | 24.125 | 26 | −61688.45041 | 5.2670 6.3615 | −0.306 | 0.0011 |
| Our DFT code | r2scan+rvv10 | 500 | Tl2Pd4Cl10 | 24.125 | 26 | −61688.44901 | 5.2745 6.3698 | −0.332 | 0.0012 |
| Our DFT code | r2scan+rvv10 | 500 | Tl2Pd4Cl10 | 23.884 | 26 | −61688.45105 | 5.4061 6.5056 | −0.028 | 0.0021 |
| Our DFT code | r2scan+rvv10 | 500 | Tl2Pd4Cl10 | 23.884 | 26 | −61688.45415 | 5.3997 6.4916 | −0.086 | 0.0013 |
| Our DFT code | r2scan+rvv10 | 500 | Tl2Pd4Cl10 | 23.884 | 26 | −61688.45394 | 5.3877 6.4950 | −0.068 | 0.0017 |
| Our DFT code | r2scan+rvv10 | 500 | Tl2Pd4Cl10 | 23.864 | 26 | −61688.45525 | 5.4060 6.5019 | −0.053 | 0.0011 |
| Our DFT code | r2scan+rvv10 | 500 | Tl2Pd4Cl10 | 24.091 | 26 | −61688.43331 | 5.2845 6.4083 | −0.157 | 0.0008 |
| Our DFT code | r2scan+rvv10 | 500 | Tl2Pd4Cl10 | 24.077 | 26 | −61688.43404 | 5.2939 6.4150 | −0.141 | 0.0023 |
| Our DFT code | r2scan+rvv10 | 500 | Tl2Pd4Cl10 | 24.059 | 26 | −61688.43415 | 5.3045 6.4239 | −0.122 | 0.0012 |
| Our DFT code | r2scan+rvv10 | 500 | Tl2Pd4Cl10 | 23.943 | 26 | −61688.45001 | 5.3623 6.4686 | −0.096 | 0.0014 |
| Our DFT code | r2scan+rvv10 | 500 | Tl2Pd4Cl10 | 23.942 | 26 | −61688.45002 | 5.3635 6.4689 | −0.096 | 0.0015 |
| Our DFT code | r2scan+rvv10 | 500 | Tl2Pd4Cl10 | 24.016 | 26 | −61688.44251 | 5.3240 6.4383 | −0.126 | 0.0015 |
| Our DFT code | r2scan+rvv10 | 500 | Tl2Pd4Cl10 | 24.008 | 26 | −61688.44255 | 5.3296 6.4426 | −0.116 | 0.0008 |
| Our DFT code | r2scan+rvv10 | 500 | Tl2Pd4Cl10 | 24.070 | 26 | −61688.43408 | 5.2981 6.4189 | −0.133 | 0.0003 |
| Our DFT code | r2scan+rvv10 | 500 | Tl2Pd4Cl10 | 24.062 | 26 | −61688.43413 | 5.3028 6.4219 | −0.127 | 0.0028 |
| Our DFT code | r2scan+rvv10 | 500 | Tl2Pd4Cl10 | 24.056 | 26 | −61688.43415 | 5.3072 6.4258 | −0.118 | 0.0019 |
| Our DFT code | r2scan+rvv10 | 500 | Tl2Pd4Cl10 | 24.099 | 26 | −61688.42603 | 5.2865 6.4131 | −0.116 | 0.0005 |
| Our DFT code | r2scan+rvv10 | 500 | Tl2Pd4Cl10 | 24.094 | 26 | −61688.42608 | 5.2896 6.4153 | −0.113 | 0.0009 |
| Our DFT code | r2scan+rvv10 | 500 | Tl2Pd4Cl10 | 24.032 | 26 | −61688.43840 | 5.3179 6.4337 | −0.117 | 0.0009 |
| Our DFT code | r2scan+rvv10 | 500 | Tl2Pd4Cl10 | 24.038 | 26 | −61688.43839 | 5.3147 6.4310 | −0.123 | 0.0005 |
| Our DFT code | r2scan+rvv10 | 500 | Tl2Pd4Cl10 | 24.076 | 26 | −61688.42999 | 5.2981 6.4201 | −0.115 | 0.0010 |
